# A search for the full decomposition for F1-1: SrEuCdSe3O9

Its self-consistent runs, the preliminary ones and those for corrections included. Energies and band edges depend on the program, functional, cutoff and k-points
| Program | Functional | Cutoff (eV) | Cell | Å³/atom | k-points | Energy (eV) | Pressure (GPa) | Largest force (eV/Å) |
| --- | --- | --- | --- | --- | --- | --- | --- | --- |
| VASP | r2scan+rvv10 (spin) | 500 | Cd4Se4O12 | 13.596 | 10 | −228.21478 |  | 0.0965 |
| VASP | r2scan+rvv10 | 600 | Cd4Se4O12 | 13.405 | 8 | −228.22321 | 0.041 | 0.0242 |
| VASP | r2scan+rvv10 | 600 | Cd4Se4O12 | 13.405 | 20 | −228.22293 | 0.012 | 0.0241 |
| VASP | r2scan+rvv10 (spin) | 500 | Eu4Se4O12 | 14.646 | 8 | −322.65259 |  | 0.0907 |
| VASP | r2scan+rvv10 (spin) | 600 | Eu4Se4O12 | 14.347 | 12 | −322.75766 | −0.132 | 0.0106 |
| VASP | r2scan+rvv10 (spin) | 500 | Eu4Se4O12 | 14.347 | 18 | −322.68906 |  | 0.0256 |
| VASP | r2scan+rvv10 (spin) | 500 | Eu4Se4O12 | 14.347 | 18 | −322.69983 |  | 0.0247 |
| VASP | r2scan+rvv10 (spin) | 500 | Eu4Se4O12 | 14.347 | 18 | −322.69348 |  | 0.0276 |
| VASP | r2scan+rvv10 (spin) | 600 | Eu4Se4O12 | 14.347 | 42 | −322.75725 | −0.208 | 0.0087 |
| VASP | r2scan+rvv10 (spin) | 500 | Sr2Se2O6 | 15.346 | 14 | −123.10687 |  | 0.1273 |
| VASP | r2scan+rvv10 | 600 | Sr2Se2O6 | 15.009 | 11 | −123.12702 | −0.010 | 0.0089 |
| VASP | r2scan+rvv10 | 600 | Sr2Se2O6 | 15.009 | 48 | −123.12686 | −0.022 | 0.0089 |
| VASP | r2scan+rvv10 (spin) | 500 | Eu2Se2O6 | 14.699 | 14 | −161.32620 |  | 0.0882 |
| VASP | r2scan+rvv10 (spin) | 600 | Eu2Se2O6 | 14.272 | 22 | −161.38241 | 0.051 | 0.0328 |
| VASP | r2scan+rvv10 (spin) | 500 | Eu2Se2O6 | 14.272 | 32 | −161.34194 |  | 0.0313 |
| VASP | r2scan+rvv10 (spin) | 500 | Eu2Se2O6 | 14.272 | 32 | −161.35100 |  | 0.0396 |
| VASP | r2scan+rvv10 (spin) | 500 | Eu4Se4O12 | 14.272 | 20 | −322.69907 |  | 0.0684 |
| VASP | r2scan+rvv10 (spin) | 500 | Eu2Se2O6 | 14.272 | 35 | −161.34953 |  | 0.0193 |
| VASP | r2scan+rvv10 (spin) | 600 | Eu2Se2O6 | 14.272 | 105 | −161.38124 | 0.099 | 0.0125 |
| VASP | r2scan+rvv10 (spin) | 500 | Sr4Cd4Se8O24 | 16.444 | 5 | −473.91631 |  | 0.1078 |
| VASP | r2scan+rvv10 | 600 | Sr4Cd4Se8O24 | 16.000 | 4 | −473.97314 | 0.005 | 0.0200 |
| VASP | r2scan+rvv10 | 600 | Sr4Cd4Se8O24 | 16.000 | 17 | −473.97246 | −0.019 | 0.0185 |
| VASP | r2scan+rvv10 (spin) | 500 | Cd2Se2 | 28.817 | 10 | −70.71082 |  | 0.0145 |
| VASP | r2scan+rvv10 | 600 | Cd2Se2 | 28.473 | 8 | −70.68607 | 0.001 | 0.0010 |
| VASP | r2scan+rvv10 | 600 | Cd2Se2 | 28.473 | 24 | −70.72804 | −0.090 | 0.0140 |
| VASP | r2scan+rvv10 (spin) | 500 | Eu1Se1 | 28.775 | 10 | −57.78583 |  | 0.0000 |
| VASP | r2scan+rvv10 (spin) | 600 | Eu1Se1 | 27.947 | 20 | −57.80929 | −0.005 | 0.0000 |
| VASP | r2scan+rvv10 (spin) | 500 | Eu2Se2 | 27.947 | 65 | −115.53450 |  | 0.0000 |
| VASP | r2scan+rvv10 (spin) | 500 | Eu1Se1 | 27.947 | 45 | −57.79274 |  | 0.0000 |
| VASP | r2scan+rvv10 (spin) | 500 | Eu1Se1 | 27.947 | 35 | −57.79298 |  | 0.0000 |
| VASP | r2scan+rvv10 (spin) | 500 | Eu2Se2 | 27.947 | 60 | −115.53504 |  | 0.0000 |
| VASP | r2scan+rvv10 (spin) | 500 | Eu4Se4 | 27.947 | 34 | −231.05063 |  | 0.0000 |
| VASP | r2scan+rvv10 (spin) | 600 | Eu1Se1 | 27.947 | 73 | −57.80965 | −0.064 | 0.0000 |
| VASP | r2scan+rvv10 (spin) | 500 | Sr1Se1 | 30.951 | 8 | −38.47748 |  | 0.0000 |
| VASP | r2scan+rvv10 | 600 | Sr1Se1 | 30.488 | 8 | −38.48021 | −0.004 | 0.0000 |
| VASP | r2scan+rvv10 | 600 | Sr1Se1 | 30.488 | 20 | −38.48820 | −0.051 | 0.0000 |
| VASP | r2scan+rvv10 (spin) | 500 | Sr1Eu4Se5 | 29.268 | 9 | −269.54986 |  | 0.0535 |
| VASP | r2scan+rvv10 (spin) | 600 | Sr1Eu4Se5 | 28.486 | 12 | −269.64585 | −0.064 | 0.0051 |
| VASP | r2scan+rvv10 (spin) | 500 | Sr1Eu4Se5 | 28.486 | 35 | −269.47927 |  | 0.0084 |
| VASP | r2scan+rvv10 (spin) | 500 | Sr1Eu4Se5 | 28.486 | 35 | −269.57542 |  | 0.0052 |
| VASP | r2scan+rvv10 (spin) | 500 | Sr1Eu4Se5 | 28.486 | 35 | −269.49637 |  | 0.0431 |
| VASP | r2scan+rvv10 (spin) | 500 | Sr1Eu4Se5 | 28.486 | 35 | −269.48692 |  | 0.0337 |
| VASP | r2scan+rvv10 (spin) | 500 | Sr2Eu8Se10 | 28.486 | 20 | −539.10684 |  | 0.0317 |
| VASP | r2scan+rvv10 (spin) | 500 | Sr1Eu4Se5 | 28.486 | 39 | −269.57646 |  | 0.0055 |
| VASP | r2scan+rvv10 (spin) | 500 | Sr2Eu8Se10 | 28.486 | 20 | −539.06190 |  | 0.0418 |
| VASP | r2scan+rvv10 (spin) | 500 | Sr1Eu4Se5 | 28.486 | 39 | −269.57682 |  | 0.0054 |
| VASP | r2scan+rvv10 (spin) | 600 | Sr1Eu4Se5 | 28.486 | 55 | −269.64447 | 0.020 | 0.0039 |
| VASP | r2scan+rvv10 (spin) | 500 | Eu1Se3Sr2 | 30.236 | 7 | −134.69888 |  | 0.0581 |
| VASP | r2scan+rvv10 (spin) | 600 | Eu1Se3Sr2 | 29.716 | 10 | −134.72152 | −0.046 | 0.0052 |
| VASP | r2scan+rvv10 (spin) | 500 | Eu2Se6Sr4 | 29.716 | 25 | −269.39228 |  | 0.0147 |
| VASP | r2scan+rvv10 (spin) | 500 | Eu1Se3Sr2 | 29.716 | 19 | −134.71074 |  | 0.0115 |
| VASP | r2scan+rvv10 (spin) | 500 | Eu2Se6Sr4 | 29.716 | 16 | −269.41290 |  | 0.0086 |
| VASP | r2scan+rvv10 (spin) | 500 | Eu1Se3Sr2 | 29.716 | 28 | −134.70763 |  | 0.0126 |
| VASP | r2scan+rvv10 (spin) | 500 | Eu1Se3Sr2 | 29.711 | 24 | −134.69058 |  | 0.0077 |
| VASP | r2scan+rvv10 (spin) | 500 | Eu1Se3Sr2 | 29.716 | 12 | −134.70193 |  | 0.0071 |
| VASP | r2scan+rvv10 (spin) | 500 | Eu1Se3Sr2 | 29.710 | 24 | −134.69039 |  | 0.0049 |
| VASP | r2scan+rvv10 (spin) | 500 | Eu2Se6Sr4 | 29.711 | 20 | −269.36415 |  | 0.0191 |
| VASP | r2scan+rvv10 (spin) | 500 | Eu1Se3Sr2 | 29.716 | 14 | −134.70847 |  | 0.0180 |
| VASP | r2scan+rvv10 (spin) | 500 | Eu2Se6Sr4 | 29.710 | 20 | −269.36208 |  | 0.0168 |
| VASP | r2scan+rvv10 (spin) | 600 | Eu1Se3Sr2 | 29.716 | 31 | −134.72880 | −0.034 | 0.0126 |
| VASP | r2scan+rvv10 (spin) | 500 | Sr1Eu1Se2 | 30.025 | 8 | −96.21633 |  | 0.0310 |
| VASP | r2scan+rvv10 (spin) | 600 | Sr1Eu1Se2 | 29.271 | 8 | −96.24386 | 0.087 | 0.0165 |
| VASP | r2scan+rvv10 (spin) | 600 | Sr1Eu1Se2 | 29.271 | 28 | −96.24930 | 0.051 | 0.0199 |
| VASP | r2scan+rvv10 (spin) | 500 | Sr2Eu2Se4 | 29.271 | 46 | −192.43070 |  | 0.0217 |
| VASP | r2scan+rvv10 (spin) | 500 | Sr1Eu1Se2 | 29.271 | 35 | −96.22993 |  | 0.0220 |
| VASP | r2scan+rvv10 (spin) | 500 | Sr1Eu1Se2 | 29.271 | 32 | −96.22929 |  | 0.0193 |
| VASP | r2scan+rvv10 (spin) | 500 | Sr2Eu2Se4 | 29.271 | 16 | −192.45220 |  | 0.0182 |
| VASP | r2scan+rvv10 (spin) | 500 | Sr2Eu2Se4 | 29.271 | 42 | −192.42995 |  | 0.0210 |
| VASP | r2scan+rvv10 (spin) | 600 | Sr1Eu1Se2 | 29.271 | 98 | −96.24840 | 0.076 | 0.0202 |
